# A search for the easiest hydrolysis for S9: VCo5F20

Its self-consistent runs, the preliminary ones and those for corrections included. Energies and band edges depend on the cutoff and k-points, and different programs and functionals share no zero
| Program | Functional | Cutoff (eV) | Cell | Å³/atom | k-points | Energy (eV) | Pressure (GPa) | Largest force (eV/Å) |
| --- | --- | --- | --- | --- | --- | --- | --- | --- |
| VASP | r2scan+rvv10 (spin) | 500 | Co2F6 | 10.287 | 13 | −61.10685 |  | 0.7741 |
| VASP | r2scan+rvv10 (spin) | 600 | Co2F6 | 11.210 | 16 | −61.63579 | 0.142 | 0.0008 |
| VASP | r2scan+rvv10 | 500 | Co2F6 | 11.210 | 24 | −61.06264 |  | 0.6143 |
| VASP | r2scan+rvv10 (spin) | 500 | Co2F6 | 11.210 | 24 | −61.56813 |  | 0.0113 |
| VASP | r2scan+rvv10 (spin) | 500 | Co2F6 | 11.210 | 24 | −61.91946 |  | 0.1611 |
| VASP | r2scan+rvv10 (spin) | 500 | Co4F12 | 11.210 | 36 | −123.59545 |  | 0.3190 |
| VASP | r2scan+rvv10 (spin) | 500 | Co2F6 | 11.210 | 28 | −61.56784 |  | 0.0105 |
| VASP | r2scan+rvv10 (spin) | 500 | Co4F12 | 11.210 | 12 | −123.51004 |  | 0.1701 |
| VASP | r2scan+rvv10 (spin) | 500 | Co4F12 | 11.210 | 36 | −123.82181 |  | 0.6483 |
| VASP | r2scan+rvv10 (spin) | 500 | Co4F12 | 11.210 | 31 | −123.52219 |  | 0.2029 |
| VASP | r2scan+rvv10 (spin) | 600 | Co4F12 | 11.358 | 12 | −124.18836 | −0.048 | 0.0091 |
| VASP | r2scan+rvv10 (spin) | 500 | V8F40 | 13.393 | 5 | −380.37592 |  | 0.5050 |
| VASP | r2scan+rvv10 | 600 | V8F40 | 12.939 | 4 | −380.45086 | −0.016 | 0.0165 |
| VASP | r2scan+rvv10 | 600 | V8F40 | 12.939 | 15 | −380.45245 | −0.009 | 0.0163 |
| VASP | r2scan+rvv10 | 600 | O1H2 | 650.000 | 1 | −15.06425 | −0.002 | 0.0013 |
| VASP | r2scan+rvv10 | 600 | O1H2 | 650.000 | 1 | −15.06426 | −0.002 | 0.0012 |
| VASP | r2scan+rvv10 | 600 | F1H1 | 975.000 | 1 | −9.02222 | 0.001 | 0.0003 |
| VASP | r2scan+rvv10 | 600 | F1H1 | 975.000 | 1 | −9.02222 | 0.001 | 0.0004 |
| VASP | r2scan+rvv10 (spin) | 500 | Co1H1O2 | 7.571 | 28 | −32.50948 |  | 1.8573 |
| VASP | r2scan+rvv10 (spin) | 600 | Co1H1O2 | 8.553 | 35 | −33.01757 | −0.004 | 0.0066 |
| VASP | r2scan+rvv10 (spin) | 600 | Co1H1O2 | 8.553 | 88 | −33.01748 | −0.021 | 0.0069 |
| VASP | r2scan+rvv10 | 500 | Co1H1O2 | 8.553 | 35 | −33.55993 |  | 1.7648 |
| VASP | r2scan+rvv10 (spin) | 500 | Co1H1O2 | 8.553 | 35 | −32.98248 |  | 0.0087 |
| VASP | r2scan+rvv10 (spin) | 500 | Co2H2O4 | 8.553 | 42 | −66.10674 |  | 0.3560 |
| VASP | r2scan+rvv10 (spin) | 500 | Co2H2O4 | 8.553 | 20 | −65.63013 |  | 0.3560 |
| VASP | r2scan+rvv10 (spin) | 500 | Co2H2O4 | 8.553 | 46 | −66.12524 |  | 0.3612 |
| VASP | r2scan+rvv10 (spin) | 500 | Co4H4O8 | 8.553 | 28 | −132.17976 |  | 0.3041 |
| VASP | r2scan+rvv10 (spin) | 500 | Co4H4O8 | 8.553 | 21 | −132.23043 |  | 0.3729 |
| VASP | r2scan+rvv10 | 600 | Co1H1O2 | 7.530 | 28 | −34.01407 | −0.301 | 0.0111 |
| VASP | r2scan+rvv10 | 600 | Co1H1O2 | 7.530 | 98 | −34.01353 | −0.325 | 0.0112 |
| VASP | r2scan+rvv10 (spin) | 500 | Co1H1O2 | 7.530 | 58 | −32.48001 |  | 2.1724 |
| VASP | r2scan+rvv10 (spin) | 500 | Co2H2O4 | 7.530 | 73 | −67.94159 |  | 0.0131 |
| VASP | r2scan+rvv10 (spin) | 500 | Co1H1O2 | 7.530 | 60 | −32.48058 |  | 2.1252 |
| VASP | r2scan+rvv10 (spin) | 500 | Co2H2O4 | 7.530 | 30 | −67.94264 |  | 0.0123 |
| VASP | r2scan+rvv10 (spin) | 500 | Co2H2O4 | 7.530 | 78 | −67.94186 |  | 0.0154 |
| VASP | r2scan+rvv10 (spin) | 600 | Co1H1O2 | 8.552 | 35 | −33.01752 | −0.011 | 0.0085 |
| VASP | r2scan+rvv10 (spin) | 600 | Co1H1O2 | 8.552 | 72 | −33.01741 | −0.028 | 0.0085 |
| VASP | r2scan+rvv10 (spin) | 500 | V4O4F12 | 14.246 | 10 | −177.25611 |  | 1.1562 |
| VASP | r2scan+rvv10 | 600 | V4O4F12 | 12.814 | 7 | −177.52377 | 0.176 | 0.0380 |
| VASP | r2scan+rvv10 | 600 | V4O4F12 | 12.886 | 7 | −177.52507 | −0.062 | 0.0176 |
| VASP | r2scan+rvv10 | 600 | V4O4F12 | 12.886 | 32 | −177.52500 | −0.077 | 0.0193 |
| VASP | r2scan+rvv10 (spin) | 500 | V4O6F8 | 12.567 | 11 | −170.67625 |  | 0.1139 |
| VASP | r2scan+rvv10 | 600 | V4O6F8 | 11.830 | 6 | −170.78409 | 0.059 | 0.0086 |
| VASP | r2scan+rvv10 | 600 | V4O6F8 | 11.830 | 36 | −170.78328 | 0.064 | 0.0087 |
| VASP | r2scan+rvv10 (spin) | 500 | Co2F4 | 11.497 | 15 | −52.60807 |  | 0.0046 |
| VASP | r2scan+rvv10 (spin) | 600 | Co2F4 | 11.430 | 12 | −52.65727 | 0.070 | 0.0014 |
| VASP | r2scan+rvv10 | 500 | Co2F4 | 11.430 | 15 | −49.04604 |  | 0.0467 |
| VASP | r2scan+rvv10 (spin) | 500 | Co2F4 | 11.430 | 15 | −52.60680 |  | 0.0091 |
| VASP | r2scan+rvv10 (spin) | 500 | Co2F4 | 11.430 | 15 | −52.63915 |  | 0.0025 |
| VASP | r2scan+rvv10 (spin) | 500 | Co4F8 | 11.430 | 9 | −105.24031 |  | 0.0592 |
| VASP | r2scan+rvv10 (spin) | 500 | Co4F8 | 11.430 | 14 | −104.98935 |  | 0.1536 |
| VASP | r2scan+rvv10 (spin) | 500 | Co2F4 | 11.430 | 16 | −52.60465 |  | 0.0093 |
| VASP | r2scan+rvv10 (spin) | 500 | Co4F8 | 11.430 | 9 | −105.25382 |  | 0.1034 |
| VASP | r2scan+rvv10 (spin) | 500 | Co4F8 | 11.430 | 15 | −105.25309 |  | 0.0435 |
| VASP | r2scan+rvv10 (spin) | 600 | Co2F4 | 11.430 | 42 | −52.68891 | −0.208 | 0.0103 |
